# Searches of neighbouring compositions: Lu6GeAu

DFT here is VASP in r²SCAN+rVV10. “The potential” is a learned interatomic potential.

Lu10Ge5Au, as DFT relaxed it:
C2/m; a 8.199, b 14.400, c 12.429, α 90.0, β 90.2, γ 90.0
Lu 8j 0.501 0.163 0.250
Lu 4h 0.000 0.331 0.500
Lu 4i 0.757 0.000 0.378
Lu 8j 0.120 0.120 0.375
Lu 4i 0.243 0.000 0.123
Lu 8j 0.375 0.380 0.127
Lu 4g 0.000 0.324 0.000
Ge 4i 0.395 0.000 0.379
Ge 8j 0.303 0.303 0.375
Ge 8j 0.195 0.197 0.132
Au 4i 0.598 0.000 0.108
Lu has 13 to 15 neighbours at 2.83–3.77 Å; Ge has 8 or 9 neighbours at 2.83–3.40 Å; Au has 8 neighbours at 2.87–3.16 Å.

The relaxation of Lu10Ge5Au on the coarser k-mesh, printed by the script:
step    energy/eV  volume/Å³  force/(eV/Å)  pressure/GPa  cycles
   1  -1007.12025    733.218        0.0687        -0.155      26
   2  -1007.04601    718.647        0.0763         1.218      25
   3  -1007.12479    734.718        0.0302        -0.178      29
   4  -1007.12329      735.7        0.0411        -0.284      20
   5  -1007.12313     735.85        0.0241         0.096      26
   6  -1006.87255    744.961        0.5048        -0.866      42
   7  -1007.12479    734.718        0.0129        -0.217      20
   8  -1007.06681    720.118        0.0199         1.289      20
   9  -1007.12594    733.728        0.0061        -0.157      26

VASP's OSZICAR for Lu10Ge5Au, on the final 5×5×3 k-mesh:
       N       E                     dE             d eps       ncg     rms          rms(c)
DAV:   1    -0.100838924760E+04   -0.10084E+04   -0.18307E+01 30585   0.403E+01    0.425E+00
DAV:   2    -0.100760715614E+04    0.78209E+00   -0.14709E+01 28050   0.174E+01    0.543E+00
DAV:   3    -0.100708345841E+04    0.52370E+00   -0.35271E+00 31350   0.791E+00    0.366E+00
DAV:   4    -0.100716610317E+04   -0.82645E-01   -0.68091E-01 27330   0.262E+00    0.339E+00
DAV:   5    -0.100720154742E+04   -0.35444E-01   -0.25252E-01 26520   0.122E+01    0.181E+00
DAV:   6    -0.100720886534E+04   -0.73179E-02   -0.18075E-01 27315   0.247E+00    0.815E-01
DAV:   7    -0.100720597408E+04    0.28913E-02   -0.46842E-02 28155   0.322E+00    0.510E-01
DAV:   8    -0.100720232784E+04    0.36462E-02   -0.15015E-02 27690   0.236E+00    0.283E-01
DAV:   9    -0.100720251924E+04   -0.19139E-03   -0.10846E-02 27360   0.154E+00    0.118E-01
DAV:  10    -0.100720553908E+04   -0.30198E-02   -0.28768E-02 23400   0.601E-01    0.148E-01
DAV:  11    -0.100720595996E+04   -0.42088E-03   -0.53860E-03 24060   0.598E-01    0.106E-01
DAV:  12    -0.100720598302E+04   -0.23060E-04   -0.48338E-03 26565   0.689E-01    0.290E-02
DAV:  13    -0.100720630300E+04   -0.31998E-03   -0.18488E-03 24345   0.352E-01    0.393E-02
DAV:  14    -0.100720647961E+04   -0.17662E-03   -0.17571E-03 22110   0.135E-01    0.358E-02
DAV:  15    -0.100720645498E+04    0.24631E-04   -0.23199E-04 15840   0.108E-01    0.250E-02
DAV:  16    -0.100720642238E+04    0.32602E-04   -0.13477E-04 16950   0.688E-02    0.131E-02
DAV:  17    -0.100720639201E+04    0.30374E-04   -0.60538E-05 15885   0.899E-02    0.711E-03
DAV:  18    -0.100720639644E+04   -0.44304E-05   -0.53760E-05 16365   0.370E-02
   1 F= -.10072064E+04 E0= -.10071657E+04  d E =-.813195E-01

Lu5Au2, as DFT relaxed it:
P63/mmc; a 9.287, b 9.287, c 9.171, α 90.0, β 90.0, γ 120.0
Lu 2a 0.000 0.000 0.000
Lu 6h 0.457 0.915 0.250
Lu 12k 0.202 0.404 0.946
Au 2d 0.333 0.667 0.750
Au 6h 0.120 0.241 0.250
Lu has 12 or 13 neighbours at 2.77–3.66 Å; Au has 6 or 10 neighbours at 2.77–3.35 Å.

The relaxation of Lu5Au2 on the coarser k-mesh, printed by the script:
step    energy/eV  volume/Å³  force/(eV/Å)  pressure/GPa  cycles
   1   -1157.5359     684.95        0.1316         0.051      19
   2    -1157.468    671.337        0.1083         1.697      23
   3  -1157.56923    685.038        0.0343        -0.167      27

VASP's OSZICAR for Lu5Au2, on the final 4×4×4 k-mesh:
       N       E                     dE             d eps       ncg     rms          rms(c)
DAV:   1    -0.115773287340E+04   -0.11577E+04   -0.97063E+00 13304   0.294E+01    0.320E+00
DAV:   2    -0.115744412429E+04    0.28875E+00   -0.28554E+00 14720   0.139E+01    0.593E+00
DAV:   3    -0.115756183735E+04   -0.11771E+00   -0.13711E+00 13720   0.361E+00    0.547E+00
DAV:   4    -0.115768345389E+04   -0.12162E+00   -0.35878E-01 11488   0.168E+01    0.234E+00
DAV:   5    -0.115765544765E+04    0.28006E-01   -0.22407E-01 12712   0.342E+00    0.138E+00
DAV:   6    -0.115760562385E+04    0.49824E-01   -0.12938E-01 15168   0.432E+00    0.883E-01
DAV:   7    -0.115760667991E+04   -0.10561E-02   -0.72716E-02 11720   0.328E+00    0.461E-01
DAV:   8    -0.115760951280E+04   -0.28329E-02   -0.73857E-02 14016   0.202E+00    0.212E-01
DAV:   9    -0.115761383320E+04   -0.43204E-02   -0.44228E-02 11608   0.114E+00    0.306E-01
DAV:  10    -0.115761441878E+04   -0.58558E-03   -0.11113E-02 11200   0.732E-01    0.175E-01
DAV:  11    -0.115761462108E+04   -0.20231E-03   -0.65589E-03 12288   0.454E-01    0.117E-01
DAV:  12    -0.115761454911E+04    0.71969E-04   -0.30539E-03 11032   0.459E-01    0.156E-01
DAV:  13    -0.115761426986E+04    0.27926E-03   -0.66298E-04  9280   0.519E-01    0.103E-01
DAV:  14    -0.115761404934E+04    0.22052E-03   -0.32363E-04 10152   0.507E-01    0.647E-02
DAV:  15    -0.115761424523E+04   -0.19590E-03   -0.20626E-03 13032   0.107E-01    0.516E-02
DAV:  16    -0.115761428149E+04   -0.36256E-04   -0.27253E-04  9544   0.735E-02    0.557E-02
DAV:  17    -0.115761428728E+04   -0.57926E-05   -0.13039E-04  8256   0.360E-02    0.658E-02
DAV:  18    -0.115761429095E+04   -0.36638E-05   -0.10619E-05  5432   0.209E-02
   1 F= -.11576143E+04 E0= -.11575578E+04  d E =-.112917E+00

Lu5GeAu2, as DFT relaxed it:
C2/c; a 14.484, b 8.376, c 6.137, α 90.0, β 90.6, γ 90.0
Lu 8f 0.876 0.620 0.225
Lu 4e 0.000 0.743 0.750
Lu 8f 0.661 0.486 0.001
Ge 4e 0.000 0.112 0.750
Au 8f 0.200 0.301 0.230
Lu has 14 or 15 neighbours at 2.87–3.81 Å; Ge has 9 neighbours at 2.87–3.30 Å; Au has 8 neighbours at 2.91–3.07 Å.

The relaxation of Lu5GeAu2 on the coarser k-mesh, printed by the script:
step   energy/eV  volume/Å³  force/(eV/Å)  pressure/GPa  cycles
   1  -609.95322    374.011        0.1742        -0.318      18
   2  -609.91537    366.575        0.1655         2.468      20
   3  -609.97976    372.273        0.0477         0.172      24
   4  -609.98157    372.249        0.0048         0.219      19

VASP's OSZICAR for Lu5GeAu2, on the final 6×5×5 k-mesh:
       N       E                     dE             d eps       ncg     rms          rms(c)
DAV:   1    -0.610287740641E+03   -0.61029E+03   -0.71324E+00 32456   0.199E+01    0.280E+00
DAV:   2    -0.609916450682E+03    0.37129E+00   -0.16434E+00 32592   0.143E+01    0.459E+00
DAV:   3    -0.609981132262E+03   -0.64682E-01   -0.84868E-01 32816   0.400E+00    0.406E+00
DAV:   4    -0.610018441119E+03   -0.37309E-01   -0.16477E-01 25736   0.976E+00    0.120E+00
DAV:   5    -0.610008572386E+03    0.98687E-02   -0.53949E-02 31864   0.392E+00    0.380E-01
DAV:   6    -0.610008040795E+03    0.53159E-03   -0.37510E-02 29904   0.280E+00    0.184E-01
DAV:   7    -0.610010767680E+03   -0.27269E-02   -0.31558E-02 28200   0.147E+00    0.170E-01
DAV:   8    -0.610011931886E+03   -0.11642E-02   -0.12921E-02 25904   0.117E+00    0.756E-02
DAV:   9    -0.610012996045E+03   -0.10642E-02   -0.90548E-03 33416   0.424E-01    0.444E-02
DAV:  10    -0.610013467877E+03   -0.47183E-03   -0.28392E-03 23760   0.457E-01    0.578E-02
DAV:  11    -0.610013542360E+03   -0.74482E-04   -0.57735E-04 21344   0.363E-01    0.189E-02
DAV:  12    -0.610013708748E+03   -0.16639E-03   -0.90095E-04 27832   0.169E-01    0.160E-02
DAV:  13    -0.610013757958E+03   -0.49210E-04   -0.37420E-04 22288   0.847E-02    0.206E-02
DAV:  14    -0.610013771500E+03   -0.13542E-04   -0.68828E-05 19520   0.458E-02    0.169E-02
DAV:  15    -0.610013776820E+03   -0.53197E-05   -0.28839E-06 11752   0.643E-02    0.126E-02
DAV:  16    -0.610013791271E+03   -0.14451E-04   -0.21352E-06 11136   0.654E-02    0.756E-03
DAV:  17    -0.610013790265E+03    0.10058E-05   -0.57169E-06 11704   0.360E-02
   1 F= -.61001379E+03 E0= -.60998822E+03  d E =-.511360E-01

LuAu, as DFT relaxed it:
Cmcm; a 3.607, b 10.728, c 4.549, α 90.0, β 90.0, γ 90.0
Lu 4c 0.000 0.860 0.250
Au 4c 0.000 0.589 0.250
Lu has 15 neighbours at 2.91–3.77 Å; Au has 7 neighbours at 2.91–3.05 Å.

The relaxation of LuAu on the coarser k-mesh, printed by the script:
step   energy/eV  volume/Å³  force/(eV/Å)  pressure/GPa  cycles
   1  -177.20596     87.588        0.0329         0.565      13
   2  -177.20739     88.018        0.0008        -0.002      20

VASP's OSZICAR for LuAu, on the final 10×7×6 k-mesh:
       N       E                     dE             d eps       ncg     rms          rms(c)
DAV:   1    -0.177195265394E+03   -0.17720E+03   -0.14219E+00 17352   0.206E+01    0.463E+00
DAV:   2    -0.177186776029E+03    0.84894E-02   -0.43244E-01 24038   0.142E+01    0.320E+00
DAV:   3    -0.177202267136E+03   -0.15491E-01   -0.14403E-01 25404   0.262E+00    0.101E+00
DAV:   4    -0.177203788306E+03   -0.15212E-02   -0.89054E-03 22590   0.189E+00    0.174E-01
DAV:   5    -0.177203930600E+03   -0.14229E-03   -0.35915E-03 22736   0.105E+00    0.925E-02
DAV:   6    -0.177204391340E+03   -0.46074E-03   -0.13613E-03 24368   0.281E-01    0.324E-02
DAV:   7    -0.177204584362E+03   -0.19302E-03   -0.14611E-04 18778   0.886E-02    0.679E-03
DAV:   8    -0.177204590813E+03   -0.64510E-05   -0.13390E-05 19532   0.502E-02    0.375E-03
DAV:   9    -0.177204605230E+03   -0.14417E-04   -0.47527E-06 14200   0.164E-02    0.167E-03
DAV:  10    -0.177204611707E+03   -0.64768E-05   -0.43936E-07 10090   0.103E-02    0.174E-03
DAV:  11    -0.177204614029E+03   -0.23221E-05   -0.26060E-07  9420   0.778E-03    0.927E-04
DAV:  12    -0.177204614746E+03   -0.71665E-06   -0.15736E-07  8960   0.608E-03
   1 F= -.17720461E+03 E0= -.17719810E+03  d E =-.130309E-01

The lowest states of the two searches for Lu3Ge, in the potential:
group  atoms  Å³/atom  meV/atom
Cmcm       8    25.32       0.0
Cmcm       8    25.32       0.0
I-4       16    24.94       2.6
I-4       16    24.94       2.6
Pnma      16    25.44       4.5
Pnma      16    25.44       4.5
Cm        24    25.34       8.6
Pnma      16    25.04       8.9
C2/m      32    25.20      25.0
Cm        40    25.33      28.4
P2/c      24    24.86      31.1
C2/m       8    25.34      31.9

The lowest of them:
Cmcm; a 3.955, b 11.663, c 8.783, α 90.0, β 90.0, γ 90.0
Lu 4c 0.500 0.436 0.750
Lu 8f 0.500 0.138 0.559
Ge 4c 0.000 0.250 0.750
Lu has 14 neighbours at 2.90–3.95 Å; Ge has 8 neighbours at 2.90–3.01 Å.

The lowest states of the two searches for Lu3Au, in the potential:
group  atoms  Å³/atom  meV/atom
Pnma      16    25.71       0.0
Pnma      16    25.71       0.0
Cmcm       8    25.57      11.5
Cmcm       8    25.56      11.5
Pm        16    25.25      16.3
C2/c      24    25.39      18.8
C2/c      24    25.39      18.8
Cc        24    25.40      19.3
P63/m      8    24.95      19.9
P63/m      8    24.95      19.9
Pnma      16    25.59      20.0
Pnma      32    25.83      23.0

The lowest of them:
Pnma; a 6.819, b 9.383, c 6.430, α 90.0, β 90.0, γ 90.0
Lu 8d 0.804 0.553 0.306
Lu 4c 0.015 0.250 0.111
Au 4c 0.914 0.250 0.536
Lu has 12 or 13 neighbours at 2.82–3.85 Å; Au has 8 neighbours at 2.82–3.29 Å.

The lowest states of the two searches for Lu2Ge, in the potential:
group   atoms  Å³/atom  meV/atom
Cmcm        6    23.86       0.0
Cmcm        6    23.86       0.0
P2/m       12    23.64       1.4
P-62m       9    23.30       1.9
P-62m       9    23.30       1.9
Pbcm       12    23.99       2.8
Pbcm       24    23.92       4.8
I4/mmm      6    23.48       6.4
I4/mmm      6    23.48       6.4
P21/m      18    23.37       7.5
Cm         24    23.99      14.5
P4/nmm      6    23.38      15.9

The lowest of them:
Cmcm; a 4.121, b 11.143, c 6.236, α 90.0, β 90.0, γ 90.0
Lu 4c 0.500 0.295 0.750
Lu 4b 0.500 0.000 0.500
Ge 4c 0.000 0.115 0.750
Lu has 12 or 16 neighbours at 2.88–4.12 Å; Ge has 8 neighbours at 2.88–3.27 Å.

The lowest states of the two searches for Lu5Au2, in the potential:
group    atoms  Å³/atom  meV/atom
P63/mmc     28    24.46       0.0
P63/mmc     28    24.46       0.0
Cmcm        14    25.43       8.5
Cmcm        14    25.43       8.5
C2/c        14    25.54      18.2
C2/c        14    25.55      18.3
C2/m         7    25.32      20.0
C2/m         7    25.32      20.0
Pnma        28    24.83      21.5
Pnma        28    24.83      21.5
P21/m       14    24.96      27.3
Amm2        14    25.34      28.4

The lowest of them:
P63/mmc; a 9.324, b 9.324, c 9.097, α 90.0, β 90.0, γ 120.0
Lu 2a 0.000 0.000 0.500
Lu 6h 0.458 0.915 0.750
Lu 12k 0.202 0.405 0.446
Au 2c 0.333 0.667 0.250
Au 6h 0.123 0.246 0.750
Lu has 12 or 13 neighbours at 2.77–3.66 Å; Au has 6 or 10 neighbours at 2.77–3.36 Å.

The lowest states of the two searches for Lu7Au3, in the potential:
group   atoms  Å³/atom  meV/atom
C2/c       20    24.42       0.0
C2/c       20    24.42       0.0
P4/mbm     20    25.13      15.0
P4/mbm     20    25.13      15.0
P-1        20    24.51      18.8
P-1        20    24.51      18.8
Cmc21      20    24.86      19.8
Cmc21      20    24.86      19.8
Cmcm       20    24.96      20.8
C2/m       10    24.94      26.4
C2/m       10    24.94      26.4
P63mc      20    25.40      29.9

The lowest of them:
C2/c; a 15.775, b 6.786, c 9.745, α 90.0, β 110.5, γ 90.0
Lu 8f 0.870 0.274 0.985
Lu 4e 0.000 0.589 0.250
Lu 8f 0.697 0.601 0.854
Lu 8f 0.907 0.227 0.404
Au 4e 0.000 0.010 0.250
Au 8f 0.706 0.992 0.337
Lu has 12 to 14 neighbours at 2.78–3.93 Å; Au has 7 neighbours at 2.78–3.22 Å.

The lowest states of the two searches for Lu4GeAu, in the potential:
group  atoms  Å³/atom  meV/atom
P21       24    23.72       0.0
Cc        24    23.72       0.9
P21/c     24    23.70       2.1
P21/c     24    23.70       2.1
Cm        24    23.73       3.9
Cm        24    23.73       3.9
P1        24    23.74       4.2
P21       24    23.66       4.5
P21       24    23.66       4.5
P1        24    23.73       4.7
P1        24    23.74       4.7
P1        24    23.73       6.0

The lowest of them:
P21; a 8.399, b 8.845, c 8.424, α 90.0, β 114.5, γ 90.0
Lu 2a 0.179 0.440 0.055
Lu 2a 0.923 0.054 0.336
Lu 2a 0.577 0.582 0.189
Lu 2a 0.221 0.821 0.994
Lu 2a 0.990 0.673 0.265
Lu 2a 0.513 0.186 0.235
Lu 2a 0.672 0.422 0.592
Lu 2a 0.751 0.821 0.538
Ge 2a 0.869 0.372 0.375
Ge 2a 0.125 0.129 0.121
Au 2a 0.606 0.894 0.128
Au 2a 0.630 0.104 0.621
Lu has 12 to 14 neighbours at 2.82–4.06 Å; Ge has 9 neighbours at 2.84–3.28 Å; Au has 7 or 8 neighbours at 2.82–3.34 Å.

The lowest of them:
C2/m; a 8.180, b 14.594, c 6.197, α 90.0, β 90.1, γ 90.0
Lu 4h 0.000 0.824 0.500
Lu 4g 0.000 0.836 0.000
Lu 8j 0.876 0.621 0.244
Lu 4i 0.255 0.000 0.736
Ge 8j 0.195 0.697 0.243
Au 4i 0.901 0.000 0.726
Lu has 14 neighbours at 2.84–3.76 Å; Ge has 8 neighbours at 2.84–3.26 Å; Au has 8 neighbours at 2.88–3.14 Å.

The lowest states of the two searches for Lu6GeAu2, in the potential:
group  atoms  Å³/atom  meV/atom
P21/m     18    24.11       0.0
P21/m     18    24.11       0.0
Pm        27    24.09       7.9
Pm        18    24.15      11.3
Pm        18    24.05      12.2
C2        18    24.12      12.3
Pm        18    24.11      15.2
Pm        18    24.05      15.5
C2/c      18    24.00      18.8
C2/c      18    23.99      18.8
P1        18    23.96      19.2
P1        18    23.97      19.2

The lowest of them:
P21/m; a 7.337, b 4.550, c 13.003, α 90.0, β 90.7, γ 90.0
Lu 2e 0.366 0.750 0.583
Lu 2e 0.149 0.250 0.959
Lu 2e 0.470 0.750 0.879
Lu 2e 0.980 0.750 0.414
Lu 2e 0.357 0.750 0.285
Lu 2e 0.981 0.750 0.786
Ge 2e 0.267 0.250 0.751
Au 2e 0.749 0.250 0.925
Au 2e 0.242 0.250 0.408
Lu has 12 or 15 neighbours at 2.79–3.95 Å; Ge has 9 neighbours at 2.79–3.24 Å; Au has 9 neighbours at 2.83–3.37 Å.

The lowest states of the two searches for Lu5GeAu2, in the potential:
group   atoms  Å³/atom  meV/atom
C2/c       16    23.38       0.0
C2/c       16    23.38       0.0
Pnma       32    23.36       1.5
Pnma       32    23.36       1.5
P1         32    23.43      10.3
Pna21      32    23.40      14.9
Ima2       16    23.37      16.6
Ima2       16    23.37      16.6
C2         16    23.46      18.7
C2         16    23.47      18.7
P4/ncc     32    23.40      19.7
P4/ncc     32    23.40      19.7

The lowest of them:
C2/c; a 14.434, b 8.388, c 6.179, α 90.0, β 90.3, γ 90.0
Lu 8f 0.877 0.619 0.223
Lu 4e 0.000 0.747 0.750
Lu 8f 0.664 0.482 0.001
Ge 4e 0.000 0.110 0.750
Au 8f 0.200 0.301 0.222
Lu has 14 or 15 neighbours at 2.88–3.85 Å; Ge has 9 neighbours at 2.88–3.32 Å; Au has 8 neighbours at 2.91–3.05 Å.

The lowest states of the two searches for Lu10Ge5Au, in the potential:
group  atoms  Å³/atom  meV/atom
C2/m      32    22.91       0.0
Amm2      16    22.97       9.0
Amm2      16    22.97       9.0
C2        32    22.96      10.7
P21/m     32    23.34      50.1
P21/m     32    23.34      50.1
I422      16    22.91      56.1
I422      16    22.91      56.2
Cm        32    23.31      58.0
Cm        32    23.31      58.0
P-1       64    22.91      58.2
Aea2      32    22.93      58.4

The lowest of them:
C2/m; a 8.207, b 14.402, c 12.407, α 90.0, β 90.2, γ 90.0
Lu 8j 0.500 0.163 0.250
Lu 4h 0.000 0.331 0.500
Lu 4i 0.759 0.000 0.377
Lu 8j 0.120 0.120 0.374
Lu 4i 0.243 0.000 0.123
Lu 8j 0.374 0.380 0.127
Lu 4g 0.000 0.324 0.000
Ge 4i 0.396 0.000 0.379
Ge 8j 0.302 0.303 0.375
Ge 8j 0.195 0.197 0.131
Au 4i 0.598 0.000 0.108
Lu has 13 to 15 neighbours at 2.84–3.78 Å; Ge has 8 or 9 neighbours at 2.84–3.36 Å; Au has 8 neighbours at 2.86–3.15 Å.
